# A search for the first reaction for F1-1: Ti2Sn3S7O28

Its self-consistent runs, the preliminary ones and those for corrections included. Energies and band edges depend on the cutoff and k-points, and different programs and functionals share no zero
| Program | Functional | Cutoff (eV) | Cell | Å³/atom | k-points | Energy (eV) | Pressure (GPa) | Largest force (eV/Å) |
| --- | --- | --- | --- | --- | --- | --- | --- | --- |
| VASP | r2scan+rvv10 (spin) | 500 | Sn2O4 | 12.091 | 15 | −83.33456 |  | 0.0493 |
| VASP | r2scan+rvv10 | 600 | Sn2O4 | 12.034 | 12 | −83.33603 | −0.226 | 0.0032 |
| VASP | r2scan+rvv10 | 600 | Sn2O4 | 12.034 | 42 | −83.34061 | −0.148 | 0.0051 |
| VASP | r2scan+rvv10 (spin) | 500 | Sn4S6O24 | 15.006 | 4 | −332.94546 |  | 0.1870 |
| VASP | r2scan+rvv10 | 600 | Sn4S6O24 | 13.371 | 4 | −333.37958 | 0.051 | 0.0192 |
| VASP | r2scan+rvv10 | 600 | Sn4S6O24 | 13.378 | 4 | −333.38016 | 0.010 | 0.0060 |
| VASP | r2scan+rvv10 | 600 | Sn4S6O24 | 13.378 | 14 | −333.38136 | −0.036 | 0.0055 |
| VASP | r2scan+rvv10 (spin) | 500 | Ti1S2O8 | 12.332 | 8 | −97.65786 |  | 0.0593 |
| VASP | r2scan+rvv10 | 600 | Ti1S2O8 | 12.195 | 8 | −97.72668 | −0.054 | 0.0040 |
| VASP | r2scan+rvv10 | 600 | Ti1S2O8 | 12.195 | 30 | −97.72706 | −0.125 | 0.0039 |
| VASP | r2scan+rvv10 | 600 | O1H2 | 650.000 | 1 | −15.06425 | −0.002 | 0.0013 |
| VASP | r2scan+rvv10 | 600 | O1H2 | 650.000 | 1 | −15.06427 | −0.002 | 0.0012 |
| VASP | r2scan+rvv10 (spin) | 500 | H24O12 | 7.553 | 6 | −189.25167 |  | 0.1471 |
| VASP | r2scan+rvv10 | 600 | H24O12 | 7.623 | 6 | −189.36404 | 0.038 | 0.0118 |
| VASP | r2scan+rvv10 | 600 | H24O12 | 7.623 | 16 | −189.36341 | −0.243 | 0.0126 |
| VASP | r2scan+rvv10 (spin) | 500 | H24O12 | 7.799 | 6 | −189.14530 |  | 0.1302 |
| VASP | r2scan+rvv10 | 600 | H24O12 | 7.701 | 6 | −189.29033 | 0.054 | 0.0072 |
| VASP | r2scan+rvv10 | 600 | H24O12 | 7.701 | 18 | −189.29000 | −0.189 | 0.0077 |
| VASP | r2scan+rvv10 (spin) | 500 | H8O4 | 6.227 | 12 | −63.04217 |  | 0.1829 |
| VASP | r2scan+rvv10 | 600 | H8O4 | 6.064 | 12 | −63.09340 | 0.126 | 0.0226 |
| VASP | r2scan+rvv10 | 600 | H8O4 | 6.064 | 40 | −63.09294 | −0.169 | 0.0225 |
| VASP | r2scan+rvv10 (spin) | 500 | Sn2H8S4O20 | 11.307 | 6 | −269.23940 |  | 0.2192 |
| VASP | r2scan+rvv10 | 600 | Sn2H8S4O20 | 10.469 | 6 | −269.55633 | 0.004 | 0.0183 |
| VASP | r2scan+rvv10 | 600 | Sn2H8S4O20 | 10.469 | 21 | −269.55712 | −0.073 | 0.0164 |
| VASP | r2scan+rvv10 (spin) | 500 | Sn12O24 | 12.013 | 6 | −499.65001 |  | 0.0407 |
| VASP | r2scan+rvv10 | 600 | Sn12O24 | 11.934 | 6 | −499.66321 | 0.078 | 0.0116 |
| VASP | r2scan+rvv10 | 600 | Sn12O24 | 11.934 | 18 | −499.67825 | 0.075 | 0.0100 |
| VASP | r2scan+rvv10 (spin) | 500 | Ti4S4O20 | 12.010 | 8 | −269.55879 |  | 0.1167 |
| VASP | r2scan+rvv10 | 600 | Ti4S4O20 | 11.724 | 6 | −269.73210 | 0.053 | 0.0316 |
| VASP | r2scan+rvv10 | 600 | Ti4S4O20 | 11.724 | 24 | −269.73210 | 0.073 | 0.0326 |
| VASP | r2scan+rvv10 (spin) | 500 | Ti2H8S4O20 | 11.109 | 6 | −259.23589 |  | 0.1729 |
| VASP | r2scan+rvv10 | 600 | Ti2H8S4O20 | 10.283 | 6 | −259.53644 | 0.036 | 0.0250 |
| VASP | r2scan+rvv10 | 600 | Ti2H8S4O20 | 10.283 | 22 | −259.53804 | −0.018 | 0.0229 |
